# Thermal expansion and heat capacity: Na3Li3In3Ga3Cu4C4, polymorph F1-15

The nominal charges in Na3Li3In3Ga3Cu4C4 are Na +1, Li +1, In +1, Ga +1, Cu +1 and C -4.

Thermal expansion and heat capacity of polymorph F1-15, from harmonic phonons in the learned potential
| At 300 K | Value | Error bar | The bar covers |
| --- | --- | --- | --- |
| Volume expansion, first order (10⁻⁶/K) | 68.4 | ±22.0 | the two theories |
| Volume expansion, quasi-harmonic over volume (10⁻⁶/K) | 90.4 | ±22.0 | the two theories; the fit's range |
| Grüneisen parameter, αBV/Cv | 1.33 | ±0.43 | the two theories |
| Cp (J/(K mol of atoms)) | 22.93 | ±0.40 | the expansion's bar |
| Vibrational entropy (J/(K mol of atoms)) | 33.50 | not calculated | nothing |
| Static bulk modulus (GPa) | 42.6 | not calculated | nothing |
| Bulk modulus, quasi-harmonic over volume (GPa) | 35.0 | ±0.3 | the fit's range |
| Cp (J/(g K)) | 0.485 | ±0.008 | the expansion's bar |
| Debye temperature of the hot limit, from the mean square frequency (K) | 742 | not calculated | nothing |

Linear expansion of F1-15 at 300 K, to first order (10⁻⁶/K)
| Run | Along a | Along b | Along c | Least principal value | Middle | Greatest |
| --- | --- | --- | --- | --- | --- | --- |
| Main | 25.1 | 13.8 | 31.0 | 13.4 | 21.0 | 34.0 |

Against temperature
| T (K) | Volume expansion, first order (10⁻⁶/K) | Volume expansion, quasi-harmonic over volume (10⁻⁶/K) | Cp, first order (J/(g K)) | Bulk modulus, quasi-harmonic over volume (GPa) |
| --- | --- | --- | --- | --- |
| 100 | 45.0 | 51.3 | 0.317 | 39.9 |
| 200 | 62.8 | 76.1 | 0.441 | 37.5 |
| 300 | 68.4 | 90.4 | 0.485 | 35.0 |
| 400 | 70.7 | 103.6 | 0.507 | 32.3 |
| 600 | 72.5 | none | 0.533 | none |

Sources of the error bar on the first-order volume expansion of F1-15, added in quadrature
| Source | Arithmetic | Change (10⁻⁶/K) |
| --- | --- | --- |
| the two theories | 90.44 − 68.41 | 22.03 |

Limits and warnings
No bar covers anharmonicity beyond the quasi-harmonic level or the functional's error.

In F1-15 59% of the rms force at 300 K isn't harmonic, so its values at that temperature and above are rough.
No separate long-range electric term is added to the phonons, so the splitting of longitudinal from transverse optical modes is missing at Γ and rough near it.
Values above room temperature assume that the phase survives. The electrons' heat capacity is left out.

Wall time and hardware
The relaxation and the phonons at rest, under strain and at each volume, with their tests, in the learned potential, for F1-15 (60 atoms in the cell): 224 s on one H100 and 20 CPU cores, both shared with up to five other calculations.
